# A search for the easiest hydrolysis for S6: K2Tl2Ag2Sn9Au3Cl27

Its self-consistent runs, the preliminary ones and those for corrections included. Energies and band edges depend on the cutoff and k-points, and different programs and functionals share no zero
| Program | Functional | Cutoff (eV) | Cell | Å³/atom | k-points | Energy (eV) | Pressure (GPa) | Largest force (eV/Å) |
| --- | --- | --- | --- | --- | --- | --- | --- | --- |
| VASP | r2scan+rvv10 (spin) | 500 | Ag1Au3 | 17.686 | 10 | −167.12751 |  | 0.0000 |
| VASP | r2scan+rvv10 | 600 | Ag1Au3 | 17.173 | 10 | −167.26592 | −0.050 | 0.0000 |
| VASP | r2scan+rvv10 (spin) | 500 | Ag1Au3 | 17.173 | 28 | −167.25252 |  | 0.0000 |
| VASP | r2scan+rvv10 | 500 | Ag1Au3 | 17.173 | 28 | −167.25252 |  | 0.0000 |
| VASP | r2scan+rvv10 | 600 | Ag1Au3 | 17.173 | 70 | −167.28476 | −0.105 | 0.0000 |
| VASP | r2scan+rvv10 (spin) | 500 | Ag1Cl1 | 21.444 | 10 | −25.80402 |  | 0.0000 |
| VASP | r2scan+rvv10 | 600 | Ag1Cl1 | 20.829 | 8 | −25.82017 | 0.023 | 0.0000 |
| VASP | r2scan+rvv10 | 600 | Ag1Cl1 | 20.829 | 29 | −25.83056 | 0.046 | 0.0000 |
| VASP | r2scan+rvv10 (spin) | 500 | Sn4Cl8 | 27.847 | 8 | −157.57298 |  | 0.0579 |
| VASP | r2scan+rvv10 | 600 | Sn4Cl8 | 26.199 | 6 | −157.63218 | 0.082 | 0.0134 |
| VASP | r2scan+rvv10 | 600 | Sn4Cl8 | 26.199 | 20 | −157.66747 | 0.084 | 0.0335 |
| VASP | r2scan+rvv10 (spin) | 500 | K4Sn2Cl12 | 28.608 | 6 | −182.03027 |  | 0.0169 |
| VASP | r2scan+rvv10 | 600 | K4Sn2Cl12 | 26.981 | 5 | −182.13282 | 0.062 | 0.0134 |
| VASP | r2scan+rvv10 | 600 | K4Sn2Cl12 | 26.981 | 18 | −182.13374 | 0.131 | 0.0120 |
| VASP | r2scan+rvv10 (spin) | 500 | Tl2Sn1Cl6 | 27.966 | 4 | −175.57515 |  | 0.0489 |
| VASP | r2scan+rvv10 | 600 | Tl2Sn1Cl6 | 26.741 | 3 | −175.62419 | 0.006 | 0.0016 |
| VASP | r2scan+rvv10 | 600 | Tl2Sn1Cl6 | 26.741 | 10 | −175.62311 | 0.056 | 0.0001 |
| VASP | r2scan+rvv10 | 600 | O1H2 | 650.000 | 1 | −15.06425 | −0.002 | 0.0013 |
| VASP | r2scan+rvv10 | 600 | O1H2 | 650.000 | 1 | −15.06426 | −0.002 | 0.0012 |
| VASP | r2scan+rvv10 | 600 | Cl1H1 | 975.000 | 1 | −10.09777 | −0.000 | 0.0006 |
| VASP | r2scan+rvv10 | 600 | Cl1H1 | 975.000 | 1 | −10.09772 | −0.000 | 0.0006 |
| VASP | r2scan+rvv10 (spin) | 500 | Ag1Au1 | 17.604 | 24 | −68.32530 |  | 0.0000 |
| VASP | r2scan+rvv10 | 600 | Ag1Au1 | 17.096 | 60 | −68.33997 | −0.061 | 0.0000 |
| VASP | r2scan+rvv10 (spin) | 500 | Ag1Au1 | 17.096 | 120 | −68.32110 |  | 0.0000 |
| VASP | r2scan+rvv10 | 500 | Ag1Au1 | 17.096 | 120 | −68.32110 |  | 0.0000 |
| VASP | r2scan+rvv10 | 600 | Ag1Au1 | 17.096 | 275 | −68.34628 | −0.111 | 0.0000 |
| VASP | r2scan+rvv10 (spin) | 500 | Sn2O4 | 12.091 | 15 | −83.33456 |  | 0.0493 |
| VASP | r2scan+rvv10 | 600 | Sn2O4 | 12.034 | 12 | −83.33603 | −0.226 | 0.0032 |
| VASP | r2scan+rvv10 | 600 | Sn2O4 | 12.034 | 42 | −83.34061 | −0.148 | 0.0051 |
| VASP | r2scan+rvv10 (spin) | 500 | Ag4Au6 | 17.627 | 8 | −371.96449 |  | 0.0350 |
| VASP | r2scan+rvv10 | 600 | Ag4Au6 | 17.082 | 12 | −372.35796 | 0.126 | 0.0029 |
| VASP | r2scan+rvv10 (spin) | 500 | Ag4Au6 | 17.082 | 28 | −372.26657 |  | 0.0188 |
| VASP | r2scan+rvv10 | 500 | Ag4Au6 | 17.082 | 28 | −372.26657 |  | 0.0212 |
| VASP | r2scan+rvv10 | 600 | Ag4Au6 | 17.082 | 44 | −372.32102 | 0.354 | 0.0328 |
| VASP | r2scan+rvv10 (spin) | 500 | K4Sn2Cl12 | 28.015 | 6 | −182.01644 |  | 0.0186 |
| VASP | r2scan+rvv10 | 600 | K4Sn2Cl12 | 26.768 | 4 | −182.09743 | 0.045 | 0.0068 |
| VASP | r2scan+rvv10 | 600 | K4Sn2Cl12 | 26.768 | 9 | −182.09943 | 0.121 | 0.0063 |
